# Self-consistent phonons for F2-1: FeCuNiO3

Its self-consistent runs, the preliminary ones and those for corrections included. Energies and band edges depend on the program, functional, cutoff and k-points. A gap that is reported also takes in k-points off these meshes
| Program | Functional | Cutoff (eV) | Cell | Å³/atom | k-points | Energy (eV) | Band edges on its mesh (eV) | Pressure (GPa) | Largest force (eV/Å) |
| --- | --- | --- | --- | --- | --- | --- | --- | --- | --- |
| Our DFT code | r2scan+rvv10 (spin) | 500 | Cu4Ni4Fe4O12 | 10.490 | 25 | −74655.36569 | 11.8761 12.6371 | −2.040 | 0.4545 |
| Our DFT code | r2scan+rvv10 (spin) | 500 | Cu4Ni4Fe4O12 | 10.387 | 38 | −74655.44477 | 11.9982 12.8350 | −0.011 | 0.0039 |
| Our DFT code | r2scan+rvv10 (spin) | 500 | Cu4Ni4Fe4O12 | 10.387 | 100 | −74655.44486 | 11.9982 12.8331 | −0.011 | 0.0039 |
| Our DFT code | r2scan+rvv10 (spin) | 500 | Cu4Ni4Fe4O12 | 10.387 | 85 | −74655.44489 | 11.9982 12.8312 | −0.011 | 0.0039 |
| Our DFT code | r2scan+rvv10 (spin) | 500 | Cu4Ni4Fe4O12 | 10.387 | 74 | −74655.44490 | 11.9982 12.8362 | −0.012 | 0.0039 |
| Our DFT code | r2scan+rvv10 (spin) | 500 | Cu12Ni12Fe12O36 | 10.491 | 26 | −223963.11846 | 11.8581 12.5877 | −0.824 | 2.1923 |
| Our DFT code | r2scan+rvv10 (spin) | 500 | Cu12Ni12Fe12O36 | 10.491 | 26 | −223963.25767 | 11.8157 12.6163 | −0.703 | 2.4334 |
| Our DFT code | r2scan+rvv10 (spin) | 500 | Cu12Ni12Fe12O36 | 10.491 | 26 | −223963.25023 | 11.8815 12.6019 | −0.667 | 4.6985 |
| Our DFT code | r2scan+rvv10 (spin) | 500 | Cu12Ni12Fe12O36 | 10.491 | 26 | −223963.20606 | 11.8563 12.6304 | −0.399 | 2.6206 |
| Our DFT code | r2scan+rvv10 (spin) | 500 | Cu12Ni12Fe12O36 | 10.491 | 26 | −223962.99623 | 11.8544 12.5435 | −0.353 | 2.4154 |
| Our DFT code | r2scan+rvv10 (spin) | 500 | Cu12Ni12Fe12O36 | 10.491 | 26 | −223963.39983 | 11.8202 12.5927 | −0.422 | 2.4465 |
| Our DFT code | r2scan+rvv10 (spin) | 500 | Cu12Ni12Fe12O36 | 10.491 | 26 | −223963.81307 | 11.8070 12.6026 | −0.502 | 2.1324 |
| Our DFT code | r2scan+rvv10 (spin) | 500 | Cu12Ni12Fe12O36 | 10.491 | 26 | −223962.84447 | 11.8115 12.5892 | −0.417 | 2.9684 |
| Our DFT code | r2scan+rvv10 (spin) | 500 | Cu12Ni12Fe12O36 | 10.491 | 26 | −223963.13936 | 11.7894 12.6109 | −0.437 | 2.3121 |
| Our DFT code | r2scan+rvv10 (spin) | 500 | Cu12Ni12Fe12O36 | 10.491 | 26 | −223962.83521 | 11.8247 12.6117 | −0.381 | 3.2124 |
| Our DFT code | r2scan+rvv10 (spin) | 500 | Cu12Ni12Fe12O36 | 10.491 | 26 | −223963.10143 | 11.8547 12.6148 | −0.252 | 2.7638 |
| Our DFT code | r2scan+rvv10 (spin) | 500 | Cu12Ni12Fe12O36 | 10.491 | 26 | −223962.87473 | 11.8287 12.6033 | −0.245 | 3.1135 |
| Our DFT code | r2scan+rvv10 (spin) | 500 | Cu12Ni12Fe12O36 | 10.491 | 26 | −223962.72303 | 11.8404 12.5004 | −0.408 | 3.0233 |
| Our DFT code | r2scan+rvv10 (spin) | 500 | Cu12Ni12Fe12O36 | 10.491 | 26 | −223962.63907 | 11.8717 12.5896 | −0.365 | 3.0496 |
